# The sliding calculation for F1: Li4Fe2SnBr14

Its self-consistent runs
| Program | Functional | Cutoff (eV) | Cell | Å³/atom | k-points | Energy (eV) | Pressure (GPa) | Largest force (eV/Å) |
| --- | --- | --- | --- | --- | --- | --- | --- | --- |
| VASP | r2scan+rvv10 (spin) | 600 | Li4Fe2Sn1Br14 | 25.728 | 22 | −277.31017 | 0.000 | 0.0209 |
| VASP | r2scan+rvv10 (spin) | 600 | Li4Fe2Sn1Br14 | 26.101 | 22 | −277.01749 | 0.198 | 0.2550 |
| VASP | r2scan+rvv10 (spin) | 600 | Li4Fe2Sn1Br14 | 26.350 | 22 | −277.28606 | −0.139 | 0.0494 |
| VASP | r2scan+rvv10 (spin) | 600 | Li4Fe2Sn1Br14 | 26.909 | 22 | −277.08020 | −0.045 | 0.1128 |
| VASP | r2scan+rvv10 (spin) | 600 | Li4Fe2Sn1Br14 | 25.894 | 22 | −277.17811 | 0.061 | 0.1248 |
| VASP | r2scan+rvv10 (spin) | 600 | Li4Fe2Sn1Br14 | 26.296 | 22 | −277.19135 | −0.047 | 0.0788 |
| VASP | r2scan+rvv10 (spin) | 600 | Li4Fe2Sn1Br14 | 25.811 | 22 | −277.24792 | 0.009 | 0.0729 |
| VASP | r2scan+rvv10 (spin) | 600 | Li4Fe2Sn1Br14 | 25.993 | 22 | −277.25016 | −0.040 | 0.0636 |
| VASP | r2scan+rvv10 (spin) | 600 | Li4Fe2Sn1Br14 | 26.059 | 22 | −277.06711 | 0.170 | 0.1439 |
| VASP | r2scan+rvv10 (spin) | 600 | Li4Fe2Sn1Br14 | 26.756 | 22 | −277.11125 | −0.042 | 0.0705 |
| VASP | r2scan+rvv10 (spin) | 600 | Li4Fe2Sn1Br14 | 25.811 | 22 | −277.28690 | −0.001 | 0.0626 |
| VASP | r2scan+rvv10 (spin) | 600 | Li4Fe2Sn1Br14 | 25.977 | 22 | −277.15770 | 0.097 | 0.1584 |
| VASP | r2scan+rvv10 (spin) | 600 | Li4Fe2Sn1Br14 | 26.432 | 22 | −277.17486 | −0.034 | 0.1030 |
| VASP | r2scan+rvv10 (spin) | 600 | Li4Fe2Sn1Br14 | 25.852 | 22 | −277.25660 | 0.015 | 0.0853 |
| VASP | r2scan+rvv10 (spin) | 600 | Li4Fe2Sn1Br14 | 26.557 | 22 | −276.71308 | 0.432 | 0.2139 |
| VASP | r2scan+rvv10 (spin) | 600 | Li4Fe2Sn1Br14 | 27.900 | 22 | −276.91786 | −0.041 | 0.0587 |
| VASP | r2scan+rvv10 (spin) | 600 | Li4Fe2Sn1Br14 | 26.474 | 22 | −276.75765 | 0.388 | 0.2390 |
| VASP | r2scan+rvv10 (spin) | 600 | Li4Fe2Sn1Br14 | 27.750 | 22 | −276.93932 | −0.042 | 0.0530 |
| VASP | r2scan+rvv10 (spin) | 600 | Li4Fe2Sn1Br14 | 26.391 | 22 | −276.81215 | 0.355 | 0.2075 |
| VASP | r2scan+rvv10 (spin) | 600 | Li4Fe2Sn1Br14 | 27.580 | 22 | −276.96668 | −0.040 | 0.0554 |
| VASP | r2scan+rvv10 (spin) | 600 | Li4Fe2Sn1Br14 | 26.515 | 22 | −276.75316 | 0.397 | 0.2338 |
| VASP | r2scan+rvv10 (spin) | 600 | Li4Fe2Sn1Br14 | 27.796 | 22 | −276.93595 | −0.036 | 0.0633 |
| VASP | r2scan+rvv10 (spin) | 600 | Li4Fe2Sn1Br14 | 25.852 | 22 | −277.22887 | 0.033 | 0.0983 |
| VASP | r2scan+rvv10 (spin) | 600 | Li4Fe2Sn1Br14 | 26.109 | 22 | −277.23334 | −0.042 | 0.0652 |
| VASP | r2scan+rvv10 (spin) | 600 | Li4Fe2Sn1Br14 | 25.894 | 22 | −277.19246 | 0.072 | 0.1097 |
| VASP | r2scan+rvv10 (spin) | 600 | Li4Fe2Sn1Br14 | 26.258 | 22 | −277.20293 | −0.031 | 0.0773 |
| VASP | r2scan+rvv10 (spin) | 600 | Li4Fe2Sn1Br14 | 26.059 | 22 | −277.06691 | 0.166 | 0.1466 |
| VASP | r2scan+rvv10 (spin) | 600 | Li4Fe2Sn1Br14 | 26.760 | 22 | −277.11196 | −0.042 | 0.0822 |
| VASP | r2scan+rvv10 (spin) | 600 | Li4Fe2Sn1Br14 | 26.225 | 22 | −276.94468 | 0.259 | 0.2250 |
| VASP | r2scan+rvv10 (spin) | 600 | Li4Fe2Sn1Br14 | 27.183 | 22 | −277.03663 | −0.045 | 0.0794 |
| VASP | r2scan+rvv10 (spin) | 600 | Li4Fe2Sn1Br14 | 26.142 | 22 | −277.00133 | 0.209 | 0.1873 |
| VASP | r2scan+rvv10 (spin) | 600 | Li4Fe2Sn1Br14 | 26.984 | 22 | −277.06994 | −0.053 | 0.0690 |
| VASP | r2scan+rvv10 (spin) | 600 | Li4Fe2Sn1Br14 | 25.977 | 22 | −277.15245 | 0.102 | 0.1408 |
| VASP | r2scan+rvv10 (spin) | 600 | Li4Fe2Sn1Br14 | 26.453 | 22 | −277.17098 | −0.037 | 0.0917 |
| VASP | r2scan+rvv10 (spin) | 600 | Li4Fe2Sn1Br14 | 25.894 | 22 | −277.18374 | 0.084 | 0.1187 |
| VASP | r2scan+rvv10 (spin) | 600 | Li4Fe2Sn1Br14 | 26.300 | 22 | −277.19693 | −0.029 | 0.0742 |
| VASP | r2scan+rvv10 (spin) | 600 | Li4Fe2Sn1Br14 | 26.267 | 22 | −276.91840 | 0.269 | 0.2231 |
| VASP | r2scan+rvv10 (spin) | 600 | Li4Fe2Sn1Br14 | 27.274 | 22 | −277.02122 | −0.048 | 0.0720 |
| VASP | r2scan+rvv10 (spin) | 600 | Li4Fe2Sn1Br14 | 26.225 | 22 | −276.92850 | 0.267 | 0.2246 |
| VASP | r2scan+rvv10 (spin) | 600 | Li4Fe2Sn1Br14 | 27.224 | 22 | −277.02968 | −0.048 | 0.0606 |
| VASP | r2scan+rvv10 (spin) | 600 | Li4Fe2Sn1Br14 | 26.018 | 22 | −277.07503 | 0.157 | 0.1883 |
| VASP | r2scan+rvv10 (spin) | 600 | Li4Fe2Sn1Br14 | 26.710 | 22 | −277.11828 | −0.048 | 0.0949 |
| VASP | r2scan+rvv10 (spin) | 600 | Li4Fe2Sn1Br14 | 26.432 | 22 | −276.78670 | 0.383 | 0.2586 |
| VASP | r2scan+rvv10 (spin) | 600 | Li4Fe2Sn1Br14 | 27.667 | 22 | −276.95474 | −0.039 | 0.0747 |
| VASP | r2scan+rvv10 (spin) | 600 | Li4Fe2Sn1Br14 | 25.977 | 22 | −277.13203 | 0.109 | 0.1513 |
| VASP | r2scan+rvv10 (spin) | 600 | Li4Fe2Sn1Br14 | 26.503 | 22 | −277.15586 | −0.040 | 0.0681 |
| VASP | r2scan+rvv10 (spin) | 600 | Li4Fe2Sn1Br14 | 25.977 | 22 | −277.13537 | 0.094 | 0.1496 |
| VASP | r2scan+rvv10 (spin) | 600 | Li4Fe2Sn1Br14 | 26.486 | 22 | −277.15791 | −0.048 | 0.0725 |
| VASP | r2scan+rvv10 (spin) | 600 | Li4Fe2Sn1Br14 | 26.018 | 22 | −277.09715 | 0.124 | 0.1451 |
| VASP | r2scan+rvv10 (spin) | 600 | Li4Fe2Sn1Br14 | 26.627 | 22 | −277.13042 | −0.049 | 0.0729 |
| VASP | r2scan+rvv10 (spin) | 600 | Li4Fe2Sn1Br14 | 25.935 | 22 | −277.15052 | 0.111 | 0.1035 |
| VASP | r2scan+rvv10 (spin) | 600 | Li4Fe2Sn1Br14 | 26.432 | 22 | −277.17139 | −0.031 | 0.0622 |
| VASP | r2scan+rvv10 (spin) | 600 | Li4Fe2Sn1Br14 | 26.059 | 22 | −277.04908 | 0.166 | 0.1863 |
| VASP | r2scan+rvv10 (spin) | 600 | Li4Fe2Sn1Br14 | 26.801 | 22 | −277.10048 | −0.051 | 0.0701 |
| VASP | r2scan+rvv10 (spin) | 600 | Li4Fe2Sn1Br14 | 26.018 | 22 | −277.09269 | 0.140 | 0.1832 |
| VASP | r2scan+rvv10 (spin) | 600 | Li4Fe2Sn1Br14 | 26.664 | 22 | −277.13034 | −0.044 | 0.0957 |
| VASP | r2scan+rvv10 (spin) | 600 | Li4Fe2Sn1Br14 | 25.852 | 22 | −277.23483 | 0.039 | 0.1449 |
| VASP | r2scan+rvv10 (spin) | 600 | Li4Fe2Sn1Br14 | 26.088 | 22 | −277.23851 | −0.031 | 0.1122 |
| VASP | r2scan+rvv10 (spin) | 600 | Li4Fe2Sn1Br14 | 26.515 | 22 | −276.71889 | 0.425 | 0.2877 |
| VASP | r2scan+rvv10 (spin) | 600 | Li4Fe2Sn1Br14 | 27.854 | 22 | −276.92241 | −0.034 | 0.0721 |
| VASP | r2scan+rvv10 (spin) | 600 | Li4Fe2Sn1Br14 | 25.894 | 22 | −277.19102 | 0.056 | 0.1452 |
| VASP | r2scan+rvv10 (spin) | 600 | Li4Fe2Sn1Br14 | 26.254 | 22 | −277.20163 | −0.041 | 0.0986 |
| VASP | r2scan+rvv10 (spin) | 600 | Li4Fe2Sn1Br14 | 26.059 | 22 | −277.08888 | 0.153 | 0.1369 |
| VASP | r2scan+rvv10 (spin) | 600 | Li4Fe2Sn1Br14 | 26.698 | 22 | −277.12573 | −0.036 | 0.0780 |
| VASP | r2scan+rvv10 (spin) | 600 | Li4Fe2Sn1Br14 | 25.852 | 22 | −277.28828 | −0.024 | 0.0577 |
| VASP | r2scan+rvv10 (spin) | 600 | Li4Fe2Sn1Br14 | 25.977 | 22 | −277.28090 | −0.043 | 0.0588 |
| VASP | r2scan+rvv10 (spin) | 600 | Li4Fe2Sn1Br14 | 26.225 | 22 | −277.20096 | −0.027 | 0.0826 |
| VASP | r2scan+rvv10 (spin) | 600 | Li4Fe2Sn1Br14 | 28.347 | 22 | −276.90548 | −0.094 | 0.0413 |
